# A search for the first reaction for S1: Fe5Pd4O2F14

Its self-consistent runs, the preliminary ones and those for corrections included. Energies and band edges depend on the cutoff and k-points, and different programs and functionals share no zero
| Program | Functional | Cutoff (eV) | Cell | Å³/atom | k-points | Energy (eV) | Pressure (GPa) | Largest force (eV/Å) |
| --- | --- | --- | --- | --- | --- | --- | --- | --- |
| VASP | r2scan+rvv10 (spin) | 500 | Fe2F6 | 12.283 | 13 | −67.98417 |  | 0.0476 |
| VASP | r2scan+rvv10 (spin) | 600 | Fe2F6 | 11.911 | 10 | −68.11829 | 0.034 | 0.0013 |
| VASP | r2scan+rvv10 | 500 | Fe2F6 | 11.911 | 13 | −63.11593 |  | 0.6662 |
| VASP | r2scan+rvv10 (spin) | 500 | Fe2F6 | 11.911 | 13 | −67.98976 |  | 0.0117 |
| VASP | r2scan+rvv10 (spin) | 500 | Fe2F6 | 11.911 | 13 | −68.33191 |  | 0.1172 |
| VASP | r2scan+rvv10 (spin) | 500 | Fe4F12 | 11.911 | 16 | −136.20739 |  | 0.1313 |
| VASP | r2scan+rvv10 (spin) | 500 | Fe4F12 | 11.911 | 8 | −136.34126 |  | 0.2055 |
| VASP | r2scan+rvv10 (spin) | 500 | Fe4F12 | 11.911 | 16 | −136.43493 |  | 0.1379 |
| VASP | r2scan+rvv10 (spin) | 600 | Fe2F6 | 11.903 | 10 | −68.47460 | 0.034 | 0.0002 |
| VASP | r2scan+rvv10 (spin) | 500 | Pd2O2 | 12.539 | 18 | −56.13627 |  | 0.0000 |
| VASP | r2scan+rvv10 | 600 | Pd2O2 | 12.369 | 24 | −56.15381 | 0.167 | 0.0000 |
| VASP | r2scan+rvv10 (spin) | 500 | Pd2O2 | 12.369 | 40 | −56.13822 |  | 0.0000 |
| VASP | r2scan+rvv10 | 500 | Pd2O2 | 12.369 | 40 | −56.13822 |  | 0.0000 |
| VASP | r2scan+rvv10 (spin) | 500 | Pd4O4 | 12.369 | 20 | −112.27782 |  | 0.0000 |
| VASP | r2scan+rvv10 | 600 | Pd2O2 | 12.369 | 216 | −56.14972 | 0.126 | 0.0000 |
| VASP | r2scan+rvv10 (spin) | 500 | Fe2O2F2 | 11.070 | 20 | −59.67474 |  | 0.0543 |
| VASP | r2scan+rvv10 (spin) | 600 | Fe2O2F2 | 11.113 | 20 | −59.81402 | −0.053 | 0.0079 |
| VASP | r2scan+rvv10 (spin) | 600 | Fe2O2F2 | 11.113 | 84 | −59.81420 | −0.039 | 0.0099 |
| VASP | r2scan+rvv10 | 500 | Fe2O2F2 | 11.113 | 35 | −56.59176 |  | 0.9421 |
| VASP | r2scan+rvv10 (spin) | 500 | Fe2O2F2 | 11.113 | 35 | −59.67862 |  | 0.0067 |
| VASP | r2scan+rvv10 (spin) | 500 | Fe2O2F2 | 11.113 | 35 | −60.29826 |  | 0.7061 |
| VASP | r2scan+rvv10 (spin) | 500 | Fe4O4F4 | 11.113 | 26 | −120.42319 |  | 0.6860 |
| VASP | r2scan+rvv10 (spin) | 500 | Fe4O4F4 | 11.113 | 22 | −120.48894 |  | 0.7746 |
| VASP | r2scan+rvv10 (spin) | 500 | Fe4O4F4 | 11.113 | 26 | −120.40115 |  | 0.7090 |
| VASP | r2scan+rvv10 (spin) | 500 | Fe4O4F4 | 11.113 | 22 | −119.51899 |  | 0.0749 |
| VASP | r2scan+rvv10 (spin) | 500 | Fe4O4F4 | 11.113 | 26 | −120.40411 |  | 0.7152 |
| VASP | r2scan+rvv10 (spin) | 500 | Fe4O4F4 | 11.113 | 24 | −120.39147 |  | 0.7727 |
| VASP | r2scan+rvv10 (spin) | 600 | Fe2O2F2 | 10.780 | 16 | −60.51371 | 0.125 | 0.0060 |
| VASP | r2scan+rvv10 (spin) | 600 | Fe4O4F4 | 10.821 | 10 | −120.92283 | 0.046 | 0.0096 |
| VASP | r2scan+rvv10 (spin) | 500 | Pd4F8 | 12.237 | 6 | −123.52368 |  | 0.0833 |
| VASP | r2scan+rvv10 (spin) | 600 | Pd4F8 | 12.585 | 6 | −123.60507 | −0.182 | 0.0032 |
| VASP | r2scan+rvv10 (spin) | 600 | Pd4F8 | 12.585 | 15 | −123.60428 | −0.193 | 0.0033 |
| VASP | r2scan+rvv10 | 500 | Pd4F8 | 12.585 | 8 | −121.73402 |  | 0.0617 |
| VASP | r2scan+rvv10 (spin) | 500 | Pd4F8 | 12.585 | 8 | −123.59617 |  | 0.0130 |
| VASP | r2scan+rvv10 (spin) | 500 | Pd4F8 | 12.585 | 16 | −123.94639 |  | 0.0935 |
| VASP | r2scan+rvv10 (spin) | 500 | Pd8F16 | 12.585 | 6 | −247.70605 |  | 0.1179 |
| VASP | r2scan+rvv10 (spin) | 600 | Pd4F8 | 12.585 | 35 | −123.95262 | −1.188 | 0.0911 |
| VASP | r2scan+rvv10 (spin) | 500 | Fe2F6 | 13.007 | 13 | −67.94432 |  | 0.0403 |
| VASP | r2scan+rvv10 (spin) | 600 | Fe2F6 | 11.833 | 6 | −68.11519 | 0.335 | 0.0170 |
| VASP | r2scan+rvv10 | 500 | Fe2F6 | 11.833 | 13 | −63.15313 |  | 0.6642 |
| VASP | r2scan+rvv10 (spin) | 500 | Fe2F6 | 11.833 | 13 | −67.98854 |  | 0.0379 |
| VASP | r2scan+rvv10 (spin) | 500 | Fe2F6 | 11.833 | 13 | −68.33250 |  | 0.1039 |
| VASP | r2scan+rvv10 (spin) | 500 | Fe4F12 | 11.833 | 16 | −136.20211 |  | 0.1257 |
| VASP | r2scan+rvv10 (spin) | 500 | Fe4F12 | 11.833 | 8 | −136.34393 |  | 0.2135 |
| VASP | r2scan+rvv10 (spin) | 500 | Fe4F12 | 11.833 | 16 | −136.43116 |  | 0.1335 |
| VASP | r2scan+rvv10 (spin) | 600 | Fe2F6 | 11.918 | 10 | −68.47501 | 0.010 | 0.0039 |
